# Local structure and the atoms' vibrations: Rb3Li2Tl2Ag2Sb9O27, polymorph S7

The nominal charges in Rb3Li2Tl2Ag2Sb9O27 are Rb +1, Li +1, Tl +1, Ag +1, Sb +5 and O -2.

Local structure and the atoms' vibrations of polymorph S7: near contacts, from the learned potential's harmonic phonons
| Pair | Contacts in the primitive cell | Mean length (Å) | Static variance (Å²) | Thermal σ² at 20 K (Å²) | At 300 K | Range of lengths (Å) | Range of σ² at 300 K |
| --- | --- | --- | --- | --- | --- | --- | --- |
| Li–O | 8 | 1.933 | 0.0091 | 0.0073 | 0.0098 | 1.822 to 2.094 | 0.0067 to 0.0153 |
| Rb–Li | 1 | 2.967 | 0.0000 | 0.0069 | 0.0165 | 2.967 to 2.967 | 0.0165 to 0.0165 |
| Li–Ag | 1 | 2.484 | 0.0000 | 0.0058 | 0.0105 | 2.484 to 2.484 | 0.0105 to 0.0105 |
| Rb–O | 19 | 2.921 | 0.0175 | 0.0049 | 0.0177 | 2.738 to 3.266 | 0.0107 to 0.0422 |
| Ag–O from 2.31 Å | 6 | 2.345 | 0.0009 | 0.0039 | 0.0100 | 2.305 to 2.386 | 0.0088 to 0.0117 |
| Ag–O from 2.59 Å | 4 | 2.692 | 0.0067 | 0.0063 | 0.0261 | 2.593 to 2.802 | 0.0212 to 0.0298 |
| Sb–O | 54 | 1.989 | 0.0006 | 0.0021 | 0.0027 | 1.932 to 2.053 | 0.0022 to 0.0034 |
| Tl–O | 14 | 2.855 | 0.0755 | 0.0051 | 0.0223 | 2.523 to 3.340 | 0.0086 to 0.0443 |
| Tl–Ag | 2 | 3.066 | 0.0026 | 0.0044 | 0.0343 | 3.015 to 3.117 | 0.0297 to 0.0388 |

The atoms' vibrations in S7, where β is the reduced partition function ratio for a nominal isotope one unit heavier than the element's mean mass
| Element | Kinetic energy at 300 K (meV) | Mean force constant (N/m) | 1000 ln β per mass unit at 300 K | At 600 K |
| --- | --- | --- | --- | --- |
| Li | 55.18 | 100 | 79.89 | 21.52 |
| O | 55.18 | 234 | 37.32 | 10.17 |
| Rb | 39.41 | 43 | 0.28 | 0.07 |
| Ag | 39.56 | 68 | 0.28 | 0.07 |
| Sb | 44.42 | 588 | 1.78 | 0.47 |
| Tl | 39.09 | 51 | 0.06 | 0.01 |

Limits and warnings
The motion is harmonic, so the peaks are symmetric. These values have no error bar of their own.
With the force constants interpolated between the supercell's own wave vectors, S7 has imaginary modes down to 0.33i THz, which are left out of any sum that meets them. At q = (1/4, 0, −1/4) in the conventional cell's reciprocal axes, interpolation gives 0.33i THz, and a supercell that holds that wave vector gives 0.39 THz. So that mode is an artefact of the interpolation. False softness tends to overstate the atoms' thermal motion, and makes other values that hang on the lowest modes less sure.
For Ag in S7 44% of the rms force isn't harmonic at 300 K, so that element's motion is rough from there.
No separate long-range electric term is added to the phonons, so the splitting of longitudinal from transverse optical modes is missing at Γ and rough near it.
The Rb–O shell has no clear end, as the next distance after 3.266 Å is 3.411 Å.

Wall time and hardware
The phonons, the pair distributions and the neutron spectra together, in the learned potential, for S7 (45 atoms in the cell): 63 s on one H100 and 20 CPU cores, both shared with up to five other calculations.
